# The study of a defect in HSE06 for F2-1: NaZn6Cu6Ag5I24

Its self-consistent runs, the preliminary ones and those for corrections included. Energies and band edges depend on the cutoff and k-points, and different programs and functionals share no zero. A gap that is reported also takes in k-points off these meshes
| Program | Functional | Cutoff (eV) | Cell | Å³/atom | k-points | Energy (eV) | Band edges on its mesh (eV) | Pressure (GPa) | Largest force (eV/Å) |
| --- | --- | --- | --- | --- | --- | --- | --- | --- | --- |
| Our DFT code | r2scan+rvv10 | 500 | Na1Ag5Cu6Zn6I24 | 32.417 | 6 | −279869.48540 | 6.2559 8.4337 | 0.126 | 0.0201 |
| Our DFT code | r2scan+rvv10 | 500 | Na1Ag5Cu6Zn6I24 | 32.594 | 6 | −279869.48887 | 6.1870 8.3550 | 0.002 | 0.0074 |
| Our DFT code | r2scan+rvv10 | 500 | Na1Ag5Cu6Zn6I24 | 32.594 | 19 | −279869.49553 | 6.1867 8.3549 | −0.000 | 0.0073 |
| Our DFT code | r2scan (the frozen core as stored) | 500 | Na1Ag5Cu6Zn6I24 | 32.594 | 6 | −279942.96826 | 6.2060 8.4218 | 0.834 | 0.0175 |
| Our DFT code | r2scan (the frozen core as stored) | 500 | Na1Ag5Cu6Zn6I24 | 32.594 | 19 | −279942.97449 | 6.2058 8.4217 | 0.833 | 0.0172 |
| Our DFT code | r2scan (the frozen core as stored) | 500 | Na1Ag5Cu6Zn6I24 | 32.594 | 19 | −279942.97449 | 6.2058 8.4217 |  |  |
| Our DFT code | hse06 (the frozen core as stored) | 500 | Na1Ag5Cu6Zn6I24 | 32.594 | 6 | −279559.00923 | 5.4970 8.6008 |  |  |
| Our DFT code | r2scan (the frozen core as stored) | 500 | Na1Ag5Cu6Zn6I24 | 32.594 | 10 | −279942.97395 | 6.2058 8.4217 | 0.833 | 0.0172 |
| VASP | r2scan | 330 | Na1Ag5Cu6Zn6I24 | 32.594 | 10 | −838.75652 |  | 0.733 | 0.0217 |
| VASP | r2scan+rvv10 | 330 | Na1Ag5Cu6Zn6I24 | 32.594 | 10 | −826.65453 |  | 0.025 | 0.0194 |
| Our DFT code | r2scan | 500 | Na1Ag5Cu6Zn6I24 | 32.594 | 6 | −279942.98393 | 6.2064 8.4238 | 0.836 | 0.0176 |
| Our DFT code | r2scan | 500 | Na1Ag5Cu6Zn6I24 | 32.594 | 19 | −279942.99015 | 6.2062 8.4237 | 0.834 | 0.0173 |
| Our DFT code | r2scan | 500 | Na1Ag5Cu6Zn6I24 | 32.594 | 6 | −279942.98393 | 6.2064 8.4238 |  |  |
| Our DFT code | r2scan | 500 | Na1Ag5Cu6Zn6I24 | 32.594 | 10 | −279942.98961 | 6.2063 8.4237 |  |  |
| VASP | r2scan+rvv10 | 330 | Na1Ag5Cu6Zn6I24 | 32.594 | 10 | −826.65453 |  | 0.022 | 0.0191 |

Its other runs
| Program | Run | Functional | Cutoff or basis | Atoms | k-mesh | Charge | Energy (eV) | Levels round the gap (eV) |
| --- | --- | --- | --- | --- | --- | --- | --- | --- |
| VASP | supercell | pbesol | 300 eV | 84 | one point |  | −222.47614 | 2.808 2.867 5.116 5.445 |
| VASP | supercell | pbesol | 300 eV | 83 | one point | -1 | −215.00614 | 2.723 2.781 5.061 5.358 |
| VASP | supercell | pbesol | 300 eV | 83 | one point | -1 | −215.01281 | 2.728 2.778 5.074 5.358 |
| VASP | supercell | pbesol | 300 eV | 83 | one point | -1 | −214.97136 | 2.733 2.781 5.066 5.357 |
| VASP | supercell | pbesol | 300 eV | 83 | one point | +1 | −220.41974 | 2.546 2.619 2.650 5.073 |
| VASP | supercell | pbesol | 300 eV | 83 | one point | +1 | −220.41935 | 2.545 2.619 2.649 5.072 |
| VASP | supercell | pbesol | 300 eV | 83 | one point | +1 | −220.41808 | 2.546 2.620 2.650 5.073 |
| VASP | supercell | pbesol | 300 eV | 83 | one point |  | −217.75530 | 2.653 2.674 5.073 5.355; 2.617 2.673 2.715 5.077 |
| VASP | supercell | pbesol | 300 eV | 83 | one point |  | −217.75924 | 2.655 2.678 5.073 5.354; 2.622 2.675 2.720 5.076 |
| VASP | supercell | r2scan+rvv10 | 330 eV | 84 | one point |  | −1653.36994 | 2.723 2.790 5.466 5.764 |
| VASP | supercell | r2scan+rvv10 | 330 eV | 83 | one point | -1 | −1639.76447 | 2.646 2.697 5.422 5.680 |
| VASP | supercell distorted for a carrier | pbesol | 300 eV | 83 | one point | -1 | −214.99543 | 2.735 2.786 5.074 5.351 |
| VASP | supercell distorted for a carrier | pbesol | 300 eV | 83 | one point | -1 | −214.98908 | 2.735 2.793 5.073 5.346 |
| VASP | supercell distorted for a carrier | pbesol | 300 eV | 83 | one point | -1 | −214.93126 | 2.741 2.788 5.063 5.338 |
| VASP | supercell | hse06 | 330 eV | 83 | one point | -1 | −229.40025 | 1.944 1.993 5.640 5.949 |
| VASP | supercell | hse06 | 330 eV | 84 | one point |  | −236.49808 | 2.014 2.064 5.684 6.034 |
| VASP | supercell | hse06 | 330 eV | 83 | one point |  | −231.43933 | 1.884 1.915 5.642 5.950; 1.904 1.913 2.097 5.645 |
